# Excerpts of the magnetic runs: Li2Cr2AsBr5 (part 1 of 4)

The nominal charges in Li2Cr2AsBr5 are Li +1, Cr +3, As -3 and Br -1.

Starting structure, polymorph F2 (state F2-1), as r²SCAN+rVV10 relaxed it
atoms  volume (Å³ an atom)
20     23.776

Our DFT code, linear response in r²SCAN+U, polymorph F2, in a first state, with U in = Cr 4.0 eV, cell repeated 2×1×1
Crystal: 40 atoms, lattice volume = 951.044 Å³
Cr (atom 4 and its equivalents): n₀ = 4.5726, χ₀ = -0.1421 eV⁻¹, χ = -0.1014 eV⁻¹, U = 2.825 eV
Cr (atom 5 and its equivalents): n₀ = 4.5727, χ₀ = -0.1421 eV⁻¹, χ = -0.1014 eV⁻¹, U = 2.825 eV
Cr (atom 6 and its equivalents): n₀ = 4.7705, χ₀ = -0.2641 eV⁻¹, χ = -0.1231 eV⁻¹, U = 4.241 eV
Cr (atom 7 and its equivalents): n₀ = 4.7697, χ₀ = -0.2639 eV⁻¹, χ = -0.1231 eV⁻¹, U = 4.238 eV

Our DFT code, linear response in r²SCAN+U, polymorph F2, in the lowest state of the search below, with U in = Cr 3.53 eV, cell repeated 2×1×1
Crystal: 40 atoms, lattice volume = 951.044 Å³
Cr (atom 4 and its equivalents): n₀ = 4.5857, χ₀ = -0.1462 eV⁻¹, χ = -0.1033 eV⁻¹, U = 2.840 eV
Cr (atom 5 and its equivalents): n₀ = 4.5858, χ₀ = -0.1462 eV⁻¹, χ = -0.1033 eV⁻¹, U = 2.839 eV
Cr (atom 6 and its equivalents): n₀ = 4.7717, χ₀ = -0.2764 eV⁻¹, χ = -0.1260 eV⁻¹, U = 4.229 eV
Cr (atom 7 and its equivalents): n₀ = 4.7710, χ₀ = -0.2762 eV⁻¹, χ = -0.1259 eV⁻¹, U = 4.227 eV

U by element, polymorph F2. The U used comes from the state before the last search, as the mean over that element's sites, and the last column is how far it moves when recalculated in that search's lowest state
element  U used (eV)  from             change (eV)
Cr       3.53         linear response  0.0

Occupation-matrix control in r²SCAN+U, polymorph F2, Cr with 4 electrons: 9 of 9 starts converged (the shell has 5 high-spin fillings), and the lowest 9 are listed
start                     above lowest (eV an ion)  gap (eV)  moments (μB)
↑ z2 xz yz xy, ↓ none     0.0000                    0.97      Cr |m| 3.60 to 3.63
↑ z2 xz x2-y2 xy, ↓ none  0.0000                    0.97      Cr |m| 3.60 to 3.63
↑ xz yz x2-y2 xy, ↓ none  0.4574                    0.46      Cr |m| 3.54 to 3.63
↑ z2 xz yz x2-y2, ↓ none  0.6481                    0.00      Cr |m| 3.51 to 3.62
↑ z2 yz x2-y2 xy, ↓ none  0.6920                    0.10      Cr |m| 3.50 to 3.63
↑ xz yz xy, ↓ xy          1.2250                    0.00      Cr |m| 1.79 to 2.07
↑ xz yz xy, ↓ xz          1.2372                    0.25      Cr |m| 1.80 to 1.81
↑ xz xy, ↓ xz xy          1.6120                    0.63      Cr |m| 0.00 to 0.11
↑ yz xy, ↓ yz xy          3.6685                    1.33      Cr |m| 0.00 to 0.00

Our DFT code, U-ramping in r²SCAN+U, polymorph F2 (some columns)
ramp step   1: up U = 0.0000 eV  F+E_penalty+E_count = -52031.48702434 eV  (n_scf = 31, accepted)
ramp step   2: up U = 0.2500 eV  F+E_penalty+E_count = -52031.11599995 eV  (n_scf = 12, accepted)
ramp step   3: up U = 0.5000 eV  F+E_penalty+E_count = -52030.75050496 eV  (n_scf = 12, accepted)
ramp step   4: up U = 1.0000 eV  F+E_penalty+E_count = -52030.03566525 eV  (n_scf = 12, accepted)
ramp step   5: up U = 1.5000 eV  F+E_penalty+E_count = -52029.34169417 eV  (n_scf = 12, accepted)
ramp step   6: up U = 2.2500 eV  F+E_penalty+E_count = -52028.33824115 eV  (n_scf = 13, accepted)
ramp step   7: up U = 3.0000 eV  F+E_penalty+E_count = -52027.37766729 eV  (n_scf = 13, accepted)
ramp step   8: up U = 3.5300 eV  F+E_penalty+E_count = -52026.72346140 eV  (n_scf = 12, accepted)

The routes to the ground state at that U, polymorph F2. Each is named for its start, which the run is free to leave. The fillings tried have the nominal charge's count of electrons, or one within an electron of it. Where none of them beat the state that the search began with, an element's lowest filling is that state's
route                          E (eV)        gap (eV)  moments (μB)
lowest of all                  -52026.72517  1.057     Cr -3.60,-3.60,+3.63,+3.63
each element's lowest filling  -52026.72346  0.974     Cr +3.60,+3.60,+3.63,+3.63
Our code's search              -52026.72517  1.057     Cr -3.60,-3.60,+3.63,+3.63
U-ramping                      -52026.72346  0.974     Cr +3.60,+3.60,+3.63,+3.63

Unlike fillings after relaxation of the cell and atoms in r²SCAN+U+D4, polymorph F2. The spin orders are calculated on filling 1
state      atoms  volume (Å³ an atom)  space group  E (eV)        gap (eV)  moments (μB)
filling 1  20     24.765               C2/m         -52028.7556   0.684     Cr +3.63,+3.63,+3.75,+3.75 As -0.13,-0.13
filling 2  20     24.585               C2/m         -52026.27308  0.742     Cr +1.81,+1.81,+3.75,+3.75 As -0.13,-0.13

The same in HSE06+D4, polymorph F2
state      E (eV)        gap (eV)  moments (μB)
filling 1  -51917.36336  1.039     Cr +3.59,+3.59,+3.64,+3.64
filling 2  -51914.82755  1.016     Cr +1.82,+1.82,+3.63,+3.63

The primitive cell to which the supercells and wavevectors below refer, and its spins, polymorph F2
a =   0.0000  -3.7030   0.0002  (Å; length 3.703)
b = -10.7116   1.8515  -0.0286  (Å; length 10.871)
c =  -1.5121   1.8521 -12.4910  (Å; length 12.718)
element  fractional position   moment (μB)
Cr       0.9353 0.6891 0.1826  +3.63
Cr       0.2497 0.3160 0.1846  +3.63
Cr       0.2618 0.8011 0.7228  +3.75
Cr       0.9234 0.2040 0.6443  +3.75

Collinear spin orders in r²SCAN+U, polymorph F2: the lowest 14 of 24, each against parallel spins in its own supercell (rows of the matrix on the primitive cell)
supercell    spins         above parallel (meV a primitive cell)  gap (eV)
100/010/001  uudd          -0.702                                 0.67
100/011/003  uuuuuuduuuud  0.155                                  0.67
100/011/002  uuuduudu      0.240                                  0.69
100/011/002  uuuudduu      0.376                                  0.67
100/012/003  uuuuuududdud  1.055                                  0.67
100/020/001  uuuddddu      1.366                                  0.69
100/011/002  uududdud      1.567                                  0.69
100/010/003  uuuuudddduuu  1.637                                  0.67
100/010/001  uduu          2.085                                  0.67
100/020/001  udduduud      2.401                                  0.69
100/020/001  ududdudu      2.503                                  0.70
101/011/003  uuudddududud  167.159                                0.43
101/011/003  uuudududduud  168.327                                0.43
100/020/001  uuuudddd      173.217                                0.43

The order that is called the lowest from here on, polymorph F2
uudd in 100/010/001


Our DFT code, HSE06, polymorph F2, the lowest order, run in supercell 100/010/001
Crystal: 20 atoms, lattice volume = 495.293 Å³
Magnetization: 0.0000 μB (84.0000 up, 84.0000 down)
Absolute magnetization: 17.2662 μB (∫|ρ↑−ρ↓|, with the PAW one-centre terms)
E sigma→0 (E₀):  -51913.096135 eV

Our DFT code, HSE06, polymorph F2, a rival (uuuu in 100/010/001), run in supercell 100/010/001
Crystal: 20 atoms, lattice volume = 495.293 Å³
Magnetization: 16.0000 μB (92.0000 up, 76.0000 down)
Absolute magnetization: 17.2832 μB (∫|ρ↑−ρ↓|, with the PAW one-centre terms)
E sigma→0 (E₀):  -51913.094494 eV

That rival above the lowest order, polymorph F2. It is the closest among the orders that fit one supercell with the lowest, kept their moments before the hybrid and differ from it in the fitted pairs' alignments. The hybrid's difference is rounded to a hundredth of a meV
functional  meV a primitive cell
r²SCAN+U    0.702
HSE06       1.640

The lowest order after its own relaxation in r²SCAN+U+D4, polymorph F2
state         atoms  volume (Å³ an atom)  space group  E (eV)        gap (eV)  moments (μB)
lowest order  20     24.765               C2/m         -52028.75638  0.736     Cr +3.63,+3.63,-3.75,-3.75 As +0.13,+0.13



Our DFT code, the lowest of the runs with spin–orbit coupling, polymorph F2. Fully relativistic potentials give this energy a zero of its own.
  R²SCAN+U gives a shell that isn't half full too little orbital moment, in an f shell by several times, so its orbital and total
  moments here are unreliable
Magnetization: |M| = 0.0004 μB,  M = (-0.0001, +0.0002, -0.0003) μB
E sigma→0 (E₀):  -51982.634046 eV
--- Hubbard shell moments (per corrected site; Tr N in electrons; μ in μ_B) ---
  shell 0 (Cr): Tr N=4.5610  μ_S=(-0.2152, +3.9628, +0.1060)  μ_L=(+0.0003, -0.0005, +0.0002)  μ=(-0.2149, +3.9624, +0.1062)
  shell 1 (Cr): Tr N=4.5610  μ_S=(-0.2152, +3.9629, +0.1060)  μ_L=(+0.0003, -0.0005, +0.0002)  μ=(-0.2149, +3.9624, +0.1062)
  shell 2 (Cr): Tr N=4.7568  μ_S=(+0.2266, -4.1733, -0.1116)  μ_L=(-0.0002, +0.0004, +0.0000)  μ=(+0.2264, -4.1730, -0.1116)
  shell 3 (Cr): Tr N=4.7568  μ_S=(+0.2266, -4.1733, -0.1116)  μ_L=(-0.0002, +0.0004, +0.0000)  μ=(+0.2264, -4.1729, -0.1116)



Our DFT code, high-frequency dielectric tensor by linear response in HSE06, polymorph F2, and the hybrid's share of exact exchange
  4.348    0.010   -0.185
  0.010    6.220    0.014
 -0.185    0.014    3.437
3 / trace = 3 / 14.005 = 0.214
Our DFT code warned that the k-mesh looks too coarse for this response.

On the structure relaxed in r2SCAN+EpsX+D4, polymorph F2 (20 atoms, P-1, 24.009 Å³ an atom). The gaps are between the points of a coarse k-mesh, and so are upper limits
method and order                E (eV)        gap (eV)  net moment (μB)  moments (μB)
r2SCAN+EpsX+D4, lowest order    -52024.17881  1.798     0.0              Cr +3.59,+3.59,-3.57,-3.57
r2SCAN+EpsX+D4, parallel spins  -52024.17498  1.793     16.0             Cr +3.59,+3.59,+3.57,+3.57
HSE06+D4, lowest order          -51917.53543  1.121     0.0              Cr +3.56,+3.56,-3.54,-3.54

The lowest order's own cell after that relaxation, and its moments over 0.3 μB, polymorph F2
a =   0.0102  -3.6879  -0.0002  (Å; length 3.688)
b = -10.5013   1.8735   0.0449  (Å; length 10.667)
c =  -1.4016   1.8474 -12.3989  (Å; length 12.614)
element  fractional position   moment (μB)
Cr       0.9347 0.6877 0.1858  +3.59
Cr       0.2504 0.3175 0.1814  +3.59
Cr       0.2643 0.8068 0.7186  -3.57
Cr       0.9208 0.1983 0.6486  -3.57

Starting structure, polymorph S15, as r²SCAN+rVV10 relaxed it
atoms  volume (Å³ an atom)
20     24.194

Our DFT code, linear response in r²SCAN+U, polymorph S15, in a first state, with U in = Cr 4.0 eV, cell repeated 2×1×1
Crystal: 40 atoms, lattice volume = 967.751 Å³
Cr (atom 4 and its equivalents): n₀ = 4.7753, χ₀ = -0.2614 eV⁻¹, χ = -0.1227 eV⁻¹, U = 4.227 eV
Cr (atom 5 and its equivalents): n₀ = 4.5681, χ₀ = -0.1405 eV⁻¹, χ = -0.1009 eV⁻¹, U = 2.792 eV
Cr (atom 6 and its equivalents): n₀ = 4.5684, χ₀ = -0.1407 eV⁻¹, χ = -0.1010 eV⁻¹, U = 2.795 eV
Cr (atom 7 and its equivalents): n₀ = 4.7755, χ₀ = -0.2614 eV⁻¹, χ = -0.1227 eV⁻¹, U = 4.228 eV

Our DFT code, linear response in r²SCAN+U, polymorph S15, in the lowest state of the search below, with U in = Cr 3.51 eV, cell repeated 2×1×1
Crystal: 40 atoms, lattice volume = 967.751 Å³
Cr (atom 4 and its equivalents): n₀ = 4.7762, χ₀ = -0.2740 eV⁻¹, χ = -0.1256 eV⁻¹, U = 4.215 eV
Cr (atom 5 and its equivalents): n₀ = 4.5820, χ₀ = -0.1447 eV⁻¹, χ = -0.1029 eV⁻¹, U = 2.807 eV
Cr (atom 6 and its equivalents): n₀ = 4.5823, χ₀ = -0.1449 eV⁻¹, χ = -0.1030 eV⁻¹, U = 2.809 eV
Cr (atom 7 and its equivalents): n₀ = 4.7765, χ₀ = -0.2741 eV⁻¹, χ = -0.1256 eV⁻¹, U = 4.216 eV

U by element, polymorph S15. The U used comes from the state before the last search, as the mean over that element's sites, and the last column is how far it moves when recalculated in that search's lowest state
element  U used (eV)  from             change (eV)
Cr       3.51         linear response  0.0

Occupation-matrix control in r²SCAN+U, polymorph S15, Cr with 4 electrons: 9 of 9 starts converged (the shell has 5 high-spin fillings), and the lowest 9 are listed
start                     above lowest (eV an ion)  gap (eV)  moments (μB)
↑ z2 xz yz xy, ↓ none     0.0000                    1.13      Cr |m| 3.60 to 3.65 As -0.10,-0.10
↑ xz yz x2-y2 xy, ↓ none  0.4186                    0.66      Cr |m| 3.54 to 3.66 As -0.11,-0.11
↑ xz yz xy, ↓ xz          0.6148                    1.14      Cr |m| 1.80 to 3.65 As -0.10,-0.10
↑ z2 xz yz x2-y2, ↓ none  0.6363                    0.15      Cr |m| 3.49 to 3.65 As -0.11,-0.11
↑ z2 xz x2-y2 xy, ↓ none  0.6773                    0.39      Cr |m| 3.50 to 3.66 As -0.11,-0.11
↑ z2 yz x2-y2 xy, ↓ none  0.6773                    0.39      Cr |m| 3.50 to 3.66 As -0.11,-0.11
↑ xz yz xy, ↓ xy          1.2473                    0.00      Cr |m| 1.80 to 2.12
↑ yz xy, ↓ yz xy          1.6106                    0.85      Cr |m| 0.00 to 0.13
↑ xz xy, ↓ xz xy          1.6111                    0.85      Cr |m| 0.00 to 0.13

Our DFT code, U-ramping in r²SCAN+U, polymorph S15 (some columns)
ramp step   1: up U = 0.0000 eV  F+E_penalty+E_count = -52031.51464098 eV  (n_scf = 30, accepted)
ramp step   2: up U = 0.2500 eV  F+E_penalty+E_count = -52031.14785526 eV  (n_scf = 12, accepted)
ramp step   3: up U = 0.5000 eV  F+E_penalty+E_count = -52030.78658075 eV  (n_scf = 12, accepted)
ramp step   4: up U = 1.0000 eV  F+E_penalty+E_count = -52030.08011408 eV  (n_scf = 12, accepted)
ramp step   5: up U = 1.5000 eV  F+E_penalty+E_count = -52029.39440438 eV  (n_scf = 12, accepted)
ramp step   6: up U = 2.2500 eV  F+E_penalty+E_count = -52028.40308768 eV  (n_scf = 13, accepted)
ramp step   7: up U = 3.0000 eV  F+E_penalty+E_count = -52027.45430556 eV  (n_scf = 13, accepted)
ramp step   8: up U = 3.5100 eV  F+E_penalty+E_count = -52026.83224657 eV  (n_scf = 12, accepted)

The routes to the ground state at that U, polymorph S15. Each is named for its start, which the run is free to leave. The fillings tried have the nominal charge's count of electrons, or one within an electron of it. Where none of them beat the state that the search began with, an element's lowest filling is that state's
route                          E (eV)        gap (eV)  moments (μB)
lowest of all                  -52026.83225  1.129     Cr +3.65,+3.60,+3.60,+3.65 As -0.10,-0.10
each element's lowest filling  -52026.83225  1.129     Cr +3.65,+3.60,+3.60,+3.65 As -0.10,-0.10
Our code's search              -52026.83225  1.129     Cr +3.65,+3.60,+3.60,+3.65 As -0.10,-0.10
U-ramping                      -52026.83225  1.129     Cr +3.65,+3.60,+3.60,+3.65 As -0.10,-0.10

Unlike fillings after relaxation of the cell and atoms in r²SCAN+U+D4, polymorph S15. The spin orders are calculated on filling 1
state      atoms  volume (Å³ an atom)  space group  E (eV)        gap (eV)  moments (μB)
filling 1  20     25.121               C2/m         -52028.81331  0.818     Cr +3.76,+3.63,+3.63,+3.76 As -0.14,-0.14
filling 2  20     24.805               C2           -52026.35059  0.839     Cr +3.75,+1.80,+1.80,+3.75 As -0.14,-0.14

The same in HSE06+D4, polymorph S15
state      E (eV)        gap (eV)  moments (μB)
filling 1  -51917.36144  1.353     Cr +3.64,+3.59,+3.59,+3.64
filling 2  -51914.89804  1.365     Cr +3.64,+1.82,+1.82,+3.64

The primitive cell to which the supercells and wavevectors below refer, and its spins, polymorph S15
a =   0.0001  -3.7021  -0.0001  (Å; length 3.702)
b = -10.6720   1.8512  -0.0432  (Å; length 10.831)
c =   3.4134  -0.0003 -12.7027  (Å; length 13.153)
element  fractional position   moment (μB)
Cr       0.5825 0.1657 0.5045  +3.76
Cr       0.5969 0.1950 0.0337  +3.63
Cr       0.2736 0.5483 0.0353  +3.63
Cr       0.2882 0.5776 0.5645  +3.76

Collinear spin orders in r²SCAN+U, polymorph S15: the lowest 14 of 26, each against parallel spins in its own supercell (rows of the matrix on the primitive cell)
supercell    spins         above parallel (meV a primitive cell)  gap (eV)
100/010/003  uuuuuuuuuddu  0.779                                  0.77
100/030/001  uuuuuuuudddd  1.684                                  0.78
100/011/002  uuuuduud      1.738                                  0.80
100/020/001  udduduud      2.072                                  0.80
100/010/001  uddu          2.337                                  0.77
100/011/002  uuduuduu      2.386                                  0.77
100/010/001  uudu          2.697                                  0.77
100/020/001  uuuudddd      2.923                                  0.80
100/020/001  uududdud      3.350                                  0.80
100/010/002  uududdud      3.876                                  0.77
100/020/001  uuuddddu      135.092                                0.58
100/010/001  uuud          135.208                                0.60
100/020/001  uudddduu      135.577                                0.58
100/020/001  ududdudu      136.405                                0.58

The order that is called the lowest from here on, polymorph S15
uuuu in 100/010/001

Heisenberg fit, E = −Σ J s·s′ over pairs of unit spins within 7.0 Å, polymorph S15: 26 orders, rms energy 157.615 meV, rms miss of an order that is left out 23.878 meV
pair   distance (Å)  pairs a cell  J (meV)         error (meV)
Cr–Cr  3.70–3.70     4             24.072          1.478
Cr–Cr  4.20–4.20     2             2.149           3.070
Cr–Cr  4.65–4.65     2             32.141          3.087
Cr–Cr  6.28–6.28     2             0.341           1.997
Cr–Cr  6.52–6.52     1             not determined
Cr–Cr  6.71–6.71     2             not determined
Cr–Cr  6.89–6.91     3             not determined
Cr–Cr  7.00–7.00     1             not determined

Our DFT code, HSE06, polymorph S15, the lowest order, run in supercell 100/010/003
Crystal: 60 atoms, lattice volume = 1507.244 Å³
Magnetization: 48.0000 μB (276.0000 up, 228.0000 down)
Absolute magnetization: 51.8455 μB (∫|ρ↑−ρ↓|, with the PAW one-centre terms)
E sigma→0 (E₀):  -155739.479503 eV

Our DFT code, HSE06, polymorph S15, a rival (uuuuuuuuuddu in 100/010/003), run in supercell 100/010/003
Crystal: 60 atoms, lattice volume = 1507.244 Å³
Magnetization: 32.0000 μB (268.0000 up, 236.0000 down)
Absolute magnetization: 51.8367 μB (∫|ρ↑−ρ↓|, with the PAW one-centre terms)
E sigma→0 (E₀):  -155739.478474 eV

That rival above the lowest order, polymorph S15. It is the closest among the orders that fit one supercell with the lowest, kept their moments before the hybrid and differ from it in the fitted pairs' alignments. The hybrid's difference is rounded to a hundredth of a meV
functional  meV a primitive cell
r²SCAN+U    0.779
HSE06       0.340

Classical Monte Carlo on the fitted couplings, without anisotropy, polymorph S15. Those that aren't determined keep the damped fit's own values. The order parameter m is the root of the spins' share in their strongest wavevector, and the other columns are the largest cell's. χ is from the net moment's mean square with nothing subtracted, so in a cell with a net moment it grows with the cell
T (K)  m, 320 spins  m, 1344 spins  m, 4224 spins  C (k_B a spin)  χ (μB/T a spin)  net moment / saturation  wavevector
19.2   0.858         0.858          0.872          0.98            511              0.871                    0 0 0
23.7   0.838         0.826          0.837          1.06            381              0.837                    0 0 0
31.5   0.760         0.724          0.791          1.22            256              0.790                    0 0 0
41.8   0.632         0.658          0.714          0.93            157              0.712                    0 0 0
51.7   0.564         0.467          0.619          1.20            94.4             0.614                    0 0 0
68.6   0.505         0.350          0.336          1.07            11.4             0.243                    0 0 0.167
84.8   0.468         0.302          0.235          0.89            3.83             0.144                    0 0 0
113    0.429         0.273          0.177          1.11            0.562            0.065                    0 0.125 0.833
149    0.386         0.230          0.144          0.97            0.323            0.057                    0 0 0.167

Peaks in that Monte Carlo, polymorph S15
spins  peak of m's variance (K)  maximum of smoothed C (K)  its height (k_B a spin)
320    43.68                     91                         1.21
1344   53.65                     68.6                       1.12
4224   61.16                     63.9                       1.25
peak of m's variance for 8 sets of couplings drawn from the fit's errors, each cooled through half as many temperatures, 320 spins (K): 100.65, 86.19, 90.39, 48.98, 50.12, 47.38, 85.06, 120.28
their standard deviation (K): 27.06
m at the lowest temperature (2 K), from the smallest cell to the largest: 0.988, 0.987, 0.988
the largest cell's strongest wavevector at the 33 temperatures below the peak: 0 0 0 at 33
its highest m there: 0.988

The lowest order after its own relaxation in r²SCAN+U+D4, polymorph S15
state         atoms  volume (Å³ an atom)  space group  E (eV)        gap (eV)  moments (μB)
lowest order  20     25.121               C2/m         -52028.81331  0.818     Cr +3.76,+3.63,+3.63,+3.76 As -0.14,-0.14



Our DFT code, the lowest of the runs with spin–orbit coupling, polymorph S15. Fully relativistic potentials give this energy a zero of its own.
  R²SCAN+U gives a shell that isn't half full too little orbital moment, in an f shell by several times, so its orbital and total
  moments here are unreliable
Magnetization: |M| = 15.9996 μB,  M = (-0.0032, +15.9996, -0.0256) μB
E sigma→0 (E₀):  -51982.714854 eV
--- Hubbard shell moments (per corrected site; Tr N in electrons; μ in μ_B) ---
  shell 0 (Cr): Tr N=4.7614  μ_S=(-0.0008, +4.1931, -0.0067)  μ_L=(-0.0000, -0.0006, -0.0000)  μ=(-0.0008, +4.1925, -0.0067)
  shell 1 (Cr): Tr N=4.5579  μ_S=(-0.0008, +3.9631, -0.0063)  μ_L=(+0.0000, -0.0005, +0.0000)  μ=(-0.0008, +3.9626, -0.0063)
  shell 2 (Cr): Tr N=4.5579  μ_S=(-0.0008, +3.9631, -0.0063)  μ_L=(+0.0000, -0.0005, +0.0000)  μ=(-0.0008, +3.9626, -0.0063)
  shell 3 (Cr): Tr N=4.7614  μ_S=(-0.0008, +4.1932, -0.0067)  μ_L=(-0.0000, -0.0006, -0.0000)  μ=(-0.0008, +4.1926, -0.0067)



Our DFT code, high-frequency dielectric tensor by linear response in HSE06, polymorph S15, and the hybrid's share of exact exchange
  4.353    0.002    0.177
  0.002    6.121    0.000
  0.177    0.000    3.333
3 / trace = 3 / 13.807 = 0.217
Our DFT code warned that the k-mesh looks too coarse for this response.

On the structure relaxed in r2SCAN+EpsX+D4, polymorph S15 (20 atoms, C2/m, 24.381 Å³ an atom). The gaps are between the points of a coarse k-mesh, and so are upper limits
method and order              E (eV)        gap (eV)  net moment (μB)  moments (μB)
r2SCAN+EpsX+D4, lowest order  -52024.07189  2.139     16.0             Cr +3.60,+3.59,+3.59,+3.60
HSE06+D4, lowest order        -51917.51498  1.429     16.0             Cr +3.56,+3.57,+3.57,+3.56

The lowest order's own cell after that relaxation, and its moments over 0.3 μB, polymorph S15
a =   0.0060  -3.6861  -0.0002  (Å; length 3.686)
b = -10.4845   1.8605  -0.0209  (Å; length 10.648)
c =   3.3786  -0.0062 -12.6142  (Å; length 13.059)
element  fractional position   moment (μB)
Cr       0.5840 0.1710 0.5078  +3.60
Cr       0.5978 0.1948 0.0318  +3.59
Cr       0.2727 0.5485 0.0372  +3.59
Cr       0.2866 0.5723 0.5612  +3.60

Starting structure, polymorph S9, as r²SCAN+rVV10 relaxed it
atoms  volume (Å³ an atom)
20     24.137

Our DFT code, linear response in r²SCAN+U, polymorph S9, in a first state, with U in = Cr 4.0 eV, cell repeated 2×1×1
Crystal: 40 atoms, lattice volume = 965.468 Å³
Cr (atom 4 and its equivalents): n₀ = 4.5733, χ₀ = -0.1444 eV⁻¹, χ = -0.1018 eV⁻¹, U = 2.896 eV
Cr (atom 5 and its equivalents): n₀ = 4.7744, χ₀ = -0.2613 eV⁻¹, χ = -0.1228 eV⁻¹, U = 4.256 eV

Our DFT code, linear response in r²SCAN+U, polymorph S9, in the lowest state of the search below, with U in = Cr 3.58 eV, cell repeated 2×1×1
Crystal: 40 atoms, lattice volume = 965.468 Å³
Cr (atom 4 and its equivalents): n₀ = 4.5847, χ₀ = -0.1486 eV⁻¹, χ = -0.1037 eV⁻¹, U = 2.917 eV
Cr (atom 5 and its equivalents): n₀ = 4.7743, χ₀ = -0.2723 eV⁻¹, χ = -0.1254 eV⁻¹, U = 4.246 eV

U by element, polymorph S9. The U used comes from the state before the last search, as the mean over that element's sites, and the last column is how far it moves when recalculated in that search's lowest state
element  U used (eV)  from             change (eV)
Cr       3.58         linear response  0.0

Occupation-matrix control in r²SCAN+U, polymorph S9, Cr with 4 electrons: 9 of 9 starts converged (the shell has 5 high-spin fillings), and the lowest 9 are listed
start                     above lowest (eV an ion)  gap (eV)  moments (μB)
↑ z2 xz yz xy, ↓ none     0.0000                    1.00      Cr |m| 3.60 to 3.71 As -0.12,-0.12
↑ xz yz x2-y2 xy, ↓ none  0.0000                    1.00      Cr |m| 3.60 to 3.71 As -0.12,-0.12
↑ z2 yz x2-y2 xy, ↓ none  0.0000                    1.00      Cr |m| 3.60 to 3.71 As -0.12,-0.12
↑ z2 xz x2-y2 xy, ↓ none  0.0000                    1.00      Cr |m| 3.60 to 3.71 As -0.12,-0.12
↑ z2 xz yz x2-y2, ↓ none  0.0000                    1.00      Cr |m| 3.60 to 3.71 As -0.12,-0.12
↑ xz yz xy, ↓ xy          0.0000                    1.00      Cr |m| 3.60 to 3.71 As -0.12,-0.12
↑ xz yz xy, ↓ yz          1.3026                    0.51      Cr |m| 1.72 to 1.80
↑ yz xy, ↓ yz xy          1.6439                    0.98      Cr |m| 0.00 to 0.17
↑ xz xy, ↓ xz xy          1.6444                    0.99      Cr |m| 0.00 to 0.17

Our DFT code, U-ramping in r²SCAN+U, polymorph S9 (some columns)
ramp step   1: up U = 0.0000 eV  F+E_penalty+E_count = -52031.49217587 eV  (n_scf = 34, accepted)
ramp step   2: up U = 0.2500 eV  F+E_penalty+E_count = -52031.12829332 eV  (n_scf = 12, accepted)
ramp step   3: up U = 0.5000 eV  F+E_penalty+E_count = -52030.77037433 eV  (n_scf = 12, accepted)
ramp step   4: up U = 1.0000 eV  F+E_penalty+E_count = -52030.07176983 eV  (n_scf = 12, accepted)
ramp step   5: up U = 1.5000 eV  F+E_penalty+E_count = -52029.39511577 eV  (n_scf = 12, accepted)
ramp step   6: up U = 2.2500 eV  F+E_penalty+E_count = -52028.41885007 eV  (n_scf = 13, accepted)
ramp step   7: up U = 3.0000 eV  F+E_penalty+E_count = -52027.48609260 eV  (n_scf = 13, accepted)
ramp step   8: up U = 3.5800 eV  F+E_penalty+E_count = -52026.79273753 eV  (n_scf = 12, accepted)

The routes to the ground state at that U, polymorph S9. Each is named for its start, which the run is free to leave. The fillings tried have the nominal charge's count of electrons, or one within an electron of it. Where none of them beat the state that the search began with, an element's lowest filling is that state's
route                          E (eV)        gap (eV)  moments (μB)
lowest of all                  -52026.79274  1.003     Cr +3.60,+3.71,+3.60,+3.71 As -0.12,-0.12
each element's lowest filling  -52026.79273  1.003     Cr +3.60,+3.71,+3.60,+3.71 As -0.12,-0.12
Our code's search              -52026.79274  1.003     Cr +3.60,+3.71,+3.60,+3.71 As -0.12,-0.12
U-ramping                      -52026.79274  1.003     Cr +3.60,+3.71,+3.60,+3.71 As -0.12,-0.12

The state that goes on, after relaxation of the cell and atoms in r²SCAN+U+D4, polymorph S9
state      atoms  volume (Å³ an atom)  space group  E (eV)        gap (eV)  moments (μB)
filling 1  20     25.162               P2_1/m       -52028.78093  0.774     Cr +3.64,+3.80,+3.64,+3.80 As -0.15,-0.15

The primitive cell to which the supercells and wavevectors below refer, and its spins, polymorph S9
a =  -0.0000  -3.6991  -0.0003  (Å; length 3.699)
b =  -7.5969  -0.0000  -0.0040  (Å; length 7.597)
c =   1.3294  -0.0015 -17.9071  (Å; length 17.956)
element  fractional position   moment (μB)
Cr       0.6637 0.5865 0.7628  +3.64
Cr       0.6631 0.2734 0.4774  +3.80
Cr       0.1635 0.4126 0.2376  +3.64
Cr       0.1632 0.7260 0.5226  +3.80

Collinear spin orders in r²SCAN+U, polymorph S9: the lowest 14 of 44, each against parallel spins in its own supercell (rows of the matrix on the primitive cell)
supercell    spins         above parallel (meV a primitive cell)  gap (eV)
100/010/002  uuuudddd      -0.029                                 0.70
100/010/003  uuuuuuuudddd  -0.019                                 0.70
100/012/003  uuuuduududdu  2.192                                  0.72
100/020/001  udduduud      3.180                                  0.74
100/011/002  udduduud      3.248                                  0.74
100/010/001  uudu          8.902                                  0.70
100/011/002  uuuddddu      9.637                                  0.70
100/011/002  uuududuu      10.131                                 0.67
100/020/001  uudddduu      15.411                                 0.67
100/011/002  uudddduu      15.510                                 0.66
100/010/002  ududdudu      18.772                                 0.68
100/010/001  udud          18.841                                 0.67
100/011/002  uuuudddd      125.991                                0.51
100/020/001  uuuudddd      126.055                                0.51

The order that is called the lowest from here on, polymorph S9
uuuudddd in 100/010/002

Heisenberg fit, E = −Σ J s·s′ over pairs of unit spins within 9.5 Å, polymorph S9: 44 orders, rms energy 168.059 meV, rms miss of an order that is left out 15.561 meV
pair   distance (Å)  pairs a cell  J (meV)         error (meV)
Cr–Cr  3.70–3.70     4             19.565          0.588
Cr–Cr  3.94–3.94     2             0.792           1.353
Cr–Cr  4.68–4.68     2             30.008          1.325
Cr–Cr  4.87–4.88     4             1.561           0.700
Cr–Cr  5.48–5.49     2             3.169           0.990
Cr–Cr  6.55–6.55     2             -0.940          1.136
Cr–Cr  6.62–6.62     4             -0.362          0.578
Cr–Cr  7.02–7.02     2             1.256           1.071
Cr–Cr  7.15–7.16     4             -0.106          0.567
Cr–Cr  7.40–7.40     4             6.568           0.685
Cr–Cr  7.57–7.58     2             1.187           0.812
Cr–Cr  7.60–7.60     4             -0.857          0.447
Cr–Cr  7.78–7.79     4             -0.429          0.537
Cr–Cr  8.43–8.43     4             -0.045          0.406
Cr–Cr  8.45–8.45     8             0.375           0.235
Cr–Cr  8.92–8.92     2             not determined
Cr–Cr  9.21–9.21     4             not determined
Cr–Cr  9.38–9.38     4             not determined

Our DFT code, HSE06, polymorph S9, the lowest order, run in supercell 100/010/002
Crystal: 40 atoms, lattice volume = 1006.476 Å³
Magnetization: 0.0000 μB (168.0000 up, 168.0000 down)
Absolute magnetization: 34.6205 μB (∫|ρ↑−ρ↓|, with the PAW one-centre terms)
E sigma→0 (E₀):  -103826.265909 eV

Our DFT code, HSE06, polymorph S9, a rival (uuuu in 100/010/001), run in supercell 100/010/002
Crystal: 40 atoms, lattice volume = 1006.476 Å³
Magnetization: 32.0000 μB (184.0000 up, 152.0000 down)
Absolute magnetization: 34.6305 μB (∫|ρ↑−ρ↓|, with the PAW one-centre terms)
E sigma→0 (E₀):  -103826.265543 eV

That rival above the lowest order, polymorph S9. It is the closest among the orders that fit one supercell with the lowest, kept their moments before the hybrid and differ from it in the fitted pairs' alignments. The hybrid's difference is rounded to a hundredth of a meV
functional  meV a primitive cell
r²SCAN+U    0.029
HSE06       0.180
other orders that lie below that rival in r²SCAN+U and weren't run in HSE06: 1, the nearest within 0.010 meV of the lowest

Classical Monte Carlo on the fitted couplings, without anisotropy, polymorph S9. Those that aren't determined keep the damped fit's own values. The order parameter m is the root of the spins' share in their strongest wavevector, and the other columns are the largest cell's. χ is from the net moment's mean square with nothing subtracted, so in a cell with a net moment it grows with the cell
T (K)  m, 320 spins  m, 896 spins  m, 3200 spins  C (k_B a spin)  χ (μB/T a spin)  net moment / saturation  wavevector
31.4   0.703         0.778         0.621          1.11            25.6             0.281                    0 0 0.5
41.7   0.730         0.633         0.646          0.85            24.5             0.319                    0 0 0.25
51.6   0.696         0.571         0.658          1.01            5.84             0.166                    0 0 0.25
68.5   0.597         0.583         0.469          1.11            5.41             0.185                    0 0 0.25
84.7   0.530         0.469         0.403          1.01            2.23             0.131                    0 0 0.25
112    0.487         0.390         0.294          1.32            1.68             0.129                    0 0.1 0.25
149    0.440         0.335         0.212          1.14            0.782            0.102                    0 0 0.25
184    0.397         0.288         0.177          0.99            0.265            0.065                    0 0.1 0
245    0.342         0.235         0.140          1.00            0.127            0.052                    0 0.2 0

Peaks in that Monte Carlo, polymorph S9
spins  peak of m's variance (K)  maximum of smoothed C (K)  its height (k_B a spin)
320    38.23                     112                        1.38
896    48.04                     97.5                       1.36
3200   97.74                     121                        1.37
peak of m's variance for 8 sets of couplings drawn from the fit's errors, each cooled through half as many temperatures, 320 spins (K): 65.58, 74.29, 31.84, 107.95, 43.23, 15.13, 112.32, 17.55
their standard deviation (K): 38.07
m at the lowest temperature (2 K), from the smallest cell to the largest: 0.967, 0.939, 0.923
the largest cell's strongest wavevector at the 39 temperatures below the peak: 0 0 0.5 at 23; 0 0 0.25 at 14; 0 0 0 at 1; 0 0.1 0.75 at 1
its highest m there: 0.923

The lowest order after its own relaxation in r²SCAN+U+D4, polymorph S9. A supercell has its own k-mesh, so this energy doesn't compare with the primitive cell's
state         atoms  volume (Å³ an atom)  space group  E (eV)         gap (eV)  moments (μB)
lowest order  40     25.162               P2_1/m       -104057.56248  0.775     Cr +3.64,+3.80,+3.64,+3.80,-3.64,-3.80,-3.64,-3.80 As -0.15,-0.15,+0.15,+0.15


Our DFT code, the lowest of the runs with spin–orbit coupling, polymorph S9. Fully relativistic potentials give this energy a zero of its own.
  R²SCAN+U gives a shell that isn't half full too little orbital moment, in an f shell by several times, so its orbital and total
  moments here are unreliable
Magnetization: |M| = 0.0000 μB,  M = (+0.0000, +0.0000, -0.0000) μB
E sigma→0 (E₀):  -103965.338407 eV
--- Hubbard shell moments (per corrected site; Tr N in electrons; μ in μ_B) ---
  shell 0 (Cr): Tr N=4.5611  μ_S=(-0.0020, -3.9636, -0.0012)  μ_L=(+0.0000, +0.0002, +0.0000)  μ=(-0.0020, -3.9634, -0.0012)
  shell 1 (Cr): Tr N=4.7623  μ_S=(-0.0021, -4.2352, -0.0013)  μ_L=(+0.0000, +0.0005, -0.0000)  μ=(-0.0021, -4.2347, -0.0013)
  shell 2 (Cr): Tr N=4.5613  μ_S=(-0.0020, -3.9634, -0.0012)  μ_L=(-0.0000, +0.0002, +0.0000)  μ=(-0.0020, -3.9632, -0.0012)
  shell 3 (Cr): Tr N=4.7624  μ_S=(-0.0021, -4.2356, -0.0013)  μ_L=(-0.0000, +0.0005, +0.0000)  μ=(-0.0021, -4.2351, -0.0013)
  shell 4 (Cr): Tr N=4.5611  μ_S=(+0.0020, +3.9636, +0.0012)  μ_L=(-0.0000, -0.0002, -0.0000)  μ=(+0.0020, +3.9634, +0.0012)
  (the other shells' lines are left out)
